# A search for the whole electrode reaction for F1-1: Mg5Zn8Sn5O4F28

Its self-consistent runs, the preliminary ones and those for corrections included. Energies and band edges depend on the cutoff and k-points, and different programs and functionals share no zero
| Program | Functional | Cutoff (eV) | Cell | Å³/atom | k-points | Energy (eV) | Pressure (GPa) | Largest force (eV/Å) |
| --- | --- | --- | --- | --- | --- | --- | --- | --- |
| VASP | r2scan+rvv10 (spin) | 500 | Mg2F4 | 10.788 | 20 | −42.61829 |  | 0.0567 |
| VASP | r2scan+rvv10 | 600 | Mg2F4 | 10.663 | 16 | −42.62235 | −0.072 | 0.0026 |
| VASP | r2scan+rvv10 | 600 | Mg2F4 | 10.663 | 63 | −42.62247 | −0.071 | 0.0030 |
| VASP | r2scan+rvv10 (spin) | 500 | Sn8F16 | 18.086 | 6 | −297.78426 |  | 0.1090 |
| VASP | r2scan+rvv10 | 600 | Sn8F16 | 16.644 | 6 | −297.94433 | 0.050 | 0.0166 |
| VASP | r2scan+rvv10 | 600 | Sn8F16 | 16.644 | 20 | −297.94736 | 0.072 | 0.0182 |
| VASP | r2scan+rvv10 (spin) | 500 | Zn2F4 | 11.515 | 15 | −43.90478 |  | 0.0088 |
| VASP | r2scan+rvv10 | 600 | Zn2F4 | 11.451 | 12 | −43.88317 | −0.113 | 0.0015 |
| VASP | r2scan+rvv10 | 600 | Zn2F4 | 11.451 | 42 | −43.88317 | −0.083 | 0.0017 |
| VASP | r2scan+rvv10 (spin) | 500 | Sn2O4 | 12.091 | 15 | −83.33456 |  | 0.0493 |
| VASP | r2scan+rvv10 | 600 | Sn2O4 | 12.022 | 12 | −83.33614 | −0.017 | 0.0026 |
| VASP | r2scan+rvv10 | 600 | Sn2O4 | 12.022 | 42 | −83.34061 | 0.068 | 0.0047 |
| VASP | r2scan+rvv10 (spin) | 500 | Li1F1 | 8.176 | 20 | −13.27824 |  | 0.0000 |
| VASP | r2scan+rvv10 | 600 | Li1F1 | 7.865 | 16 | −13.28396 | 0.098 | 0.0000 |
| VASP | r2scan+rvv10 | 600 | Li1F1 | 7.865 | 56 | −13.28395 | −0.220 | 0.0000 |
| VASP | r2scan+rvv10 (spin) | 500 | Li30Sn8 | 18.597 | 3 | −331.44023 |  | 0.0499 |
| VASP | r2scan+rvv10 | 600 | Li30Sn8 | 18.611 | 4 | −331.71200 | 0.066 | 0.0054 |
| VASP | r2scan+rvv10 | 600 | Li30Sn8 | 18.611 | 8 | −331.67469 | −0.024 | 0.0121 |
| VASP | r2scan+rvv10 (spin) | 500 | Li2Zn2 | 14.240 | 10 | −25.86136 |  | 0.0000 |
| VASP | r2scan+rvv10 | 600 | Li2Zn2 | 14.127 | 10 | −25.86707 | 0.001 | 0.0000 |
| VASP | r2scan+rvv10 (spin) | 500 | Li2Zn2 | 14.127 | 22 | −25.86771 |  | 0.0000 |
| VASP | r2scan+rvv10 | 500 | Li2Zn2 | 14.127 | 22 | −25.86771 |  | 0.0000 |
| VASP | r2scan+rvv10 | 600 | Li2Zn2 | 14.127 | 73 | −25.89588 | −0.265 | 0.0000 |
| VASP | r2scan+rvv10 (spin) | 500 | Mg1O1 | 9.263 | 16 | −15.89598 |  | 0.0000 |
| VASP | r2scan+rvv10 | 600 | Mg1O1 | 9.173 | 16 | −15.89379 | 0.041 | 0.0000 |
| VASP | r2scan+rvv10 | 600 | Mg1O1 | 9.173 | 47 | −15.89402 | 0.042 | 0.0000 |
| VASP | r2scan+rvv10 (spin) | 500 | Li28Mg2Sn8 | 18.813 | 4 | −331.60799 |  | 0.0851 |
| VASP | r2scan+rvv10 | 600 | Li28Mg2Sn8 | 18.943 | 4 | −331.80993 | −0.025 | 0.0142 |
| VASP | r2scan+rvv10 | 600 | Li28Mg2Sn8 | 18.943 | 6 | −331.97695 | −0.119 | 0.0500 |
| VASP | r2scan+rvv10 (spin) | 500 | Mg2 | 22.766 | 21 | −7.98630 |  | 0.0000 |
| VASP | r2scan+rvv10 | 600 | Mg2 | 22.314 | 48 | −8.04664 | −0.009 | 0.0000 |
| VASP | r2scan+rvv10 | 600 | Mg2 | 22.314 | 198 | −8.05830 | 0.046 | 0.0000 |
